# Thermal expansion and heat capacity: KY6AgAuBr21, polymorph F1

The nominal charges in KY6AgAuBr21 are K +1, Y +3, Ag +1, Au +1 and Br -1.

Thermal expansion and heat capacity of polymorph F1, from harmonic phonons in the learned potential
Polymorph F1 is an ensemble of orderings. The values are for ordering F1-1 (P-1, 60 atoms) and ordering F1-3 (P1, 60 atoms), which stand for 91% and 9% of its weight at 300 K, each for itself and for any uncalculated orderings that are assigned to it. Its values are their averages with those weights, scaled to add up to one, at every temperature, and a spread is their weighted standard deviation. Each is a periodic ordering, so disorder within a crystal isn't included.
| At 300 K | Value | Error bar | The bar covers | Spread among orderings |
| --- | --- | --- | --- | --- |
| Volume expansion, first order (10⁻⁶/K) | 72.9 | ±7.9 | supercell, mesh and strain; the two theories (for some orderings) | 1.6 |
| Grüneisen parameter, αBV/Cv | 0.65 | ±0.06 | supercell, mesh and strain; the two theories (for some orderings) | 0.01 |
| Cp (J/(K mol of atoms)) | 24.59 | ±0.10 | supercell, mesh and strain; the expansion's bar | 0.02 |
| Vibrational entropy (J/(K mol of atoms)) | 46.62 | ±0.02 | supercell, mesh and strain | 0.02 |
| Static bulk modulus (GPa) | 10.8 | ±0.1 | supercell, mesh and strain | 0.0 |
| Cp (J/(g K)) | 0.289 | ±0.001 | supercell, mesh and strain; the expansion's bar | 0.000 |
| Debye temperature of the hot limit, from the mean square frequency (K) | 241 | not calculated | nothing | 0 |

Linear expansion of ordering F1-1 at 300 K, to first order (10⁻⁶/K)
| Run | Along a | Along b | Along c | Least principal value | Middle | Greatest |
| --- | --- | --- | --- | --- | --- | --- |
| Main | 10.5 | 13.7 | 43.9 | 2.4 | 18.7 | 51.3 |
| Repeated with other settings | 30.8 | 9.6 | 34.7 | 4.2 | 27.4 | 49.4 |

Against temperature
| T (K) | Volume expansion, first order (10⁻⁶/K) | Volume expansion, quasi-harmonic over volume (10⁻⁶/K) | Cp, first order (J/(g K)) | Bulk modulus, quasi-harmonic over volume (GPa) |
| --- | --- | --- | --- | --- |
| 100 | 64.6 | none | 0.231 | none |
| 200 | 71.3 | none | 0.276 | none |
| 300 | 72.9 | none | 0.289 | none |
| 400 | 73.4 | none | 0.294 | none |
| 600 | 73.8 | none | 0.301 | none |

Sources of the error bar on the first-order volume expansion of ordering F1-1, added in quadrature
| Source | Arithmetic | Change (10⁻⁶/K) |
| --- | --- | --- |
| supercell, mesh and strain | 80.96 − 72.37 | 8.59 |

Limits and warnings
Each error bar is the weighted mean of the orderings' own.
No bar covers anharmonicity beyond the quasi-harmonic level or the functional's error.
For ordering F1-1 the route over volume gave too little to compare with, so the expansion's bar lacks the two theories' difference, which may be its largest part.
With the force constants interpolated between the supercell's own wave vectors, ordering F1-3 has imaginary modes down to 0.02i THz, which are left out of any sum that meets them. They may be artefacts of that interpolation.
In ordering F1-1 50% of the rms force at 600 K isn't harmonic, so its values at that temperature and above are rough.
For Ag in ordering F1-1 69% of the rms force isn't harmonic at 300 K, so that element's motion is rough from there.
In ordering F1-3 63% of the rms force at 600 K isn't harmonic, so its values at that temperature and above are rough.
For Ag in ordering F1-3 76% of the rms force isn't harmonic at 300 K, so that element's motion is rough from there.
No separate long-range electric term is added to the phonons, so the splitting of longitudinal from transverse optical modes is missing at Γ and rough near it.
Values above room temperature assume that the phase survives.

Wall time and hardware
The relaxation and the phonons at rest, under strain and at each volume, with their tests, in the learned potential, for ordering F1-1 (60 atoms in the cell): 68 s on one H100 and 20 CPU cores, both shared with up to five other calculations.
The relaxation and the phonons at rest, under strain and at each volume, with their tests, in the learned potential, for ordering F1-3 (60 atoms in the cell): 68 s on one H100 and 20 CPU cores, both shared with up to five other calculations.
